# Local structure and the atoms' vibrations: TiMn2Se4O2, polymorph S26

The nominal charges in TiMn2Se4O2 are Ti +4, Mn +4, Se -2 and O -2.

Local structure and the atoms' vibrations of polymorph S26: near contacts, from the learned potential's harmonic phonons
| Pair | Contacts in the primitive cell | Mean length (Å) | Static variance (Å²) | Thermal σ² at 20 K (Å²) | At 300 K | Range of lengths (Å) | Range of σ² at 300 K |
| --- | --- | --- | --- | --- | --- | --- | --- |
| Ti–O from 1.67 Å | 2 | 1.672 | 0.0000 | 0.0015 | 0.0016 | 1.672 to 1.672 | 0.0016 to 0.0016 |
| Ti–O from 1.98 Å | 6 | 1.993 | 0.0006 | 0.0030 | 0.0046 | 1.976 to 2.028 | 0.0043 to 0.0053 |
| Mn–O from 2.01 Å | 2 | 2.006 | 0.0000 | 0.0028 | 0.0042 | 2.006 to 2.006 | 0.0042 to 0.0042 |
| Mn–O from 2.56 Å | 2 | 2.559 | 0.0000 | 0.0128 | 0.0890 | 2.559 to 2.559 | 0.0890 to 0.0890 |
| Ti–Se | 2 | 2.583 | 0.0000 | 0.0023 | 0.0049 | 2.583 to 2.583 | 0.0049 to 0.0049 |
| Mn–Se | 20 | 2.693 | 0.0025 | 0.0034 | 0.0110 | 2.615 to 2.761 | 0.0080 to 0.0197 |
| Se–Se from 2.48 Å | 4 | 2.479 | 0.0000 | 0.0024 | 0.0066 | 2.479 to 2.479 | 0.0066 to 0.0066 |
| Se–Se from 2.95 Å | 6 | 2.989 | 0.0027 | 0.0040 | 0.0186 | 2.952 to 3.062 | 0.0153 to 0.0202 |

The atoms' vibrations in S26, where β is the reduced partition function ratio for a nominal isotope one unit heavier than the element's mean mass
| Element | Kinetic energy at 300 K (meV) | Mean force constant (N/m) | 1000 ln β per mass unit at 300 K | At 600 K |
| --- | --- | --- | --- | --- |
| O | 53.75 | 224 | 34.08 | 9.58 |
| Ti | 48.92 | 443 | 8.03 | 2.21 |
| Mn | 40.64 | 83 | 1.29 | 0.33 |
| Se | 40.35 | 100 | 0.76 | 0.19 |

Limits and warnings
The motion is harmonic, so the peaks are symmetric. These values have no error bar of their own.
The potential has no spins, so magnetic order, its heat capacity and its coupling to the lattice are left out.
In S26 67% of the rms force at 600 K isn't harmonic, so its values at that temperature and above are rough.
For Mn in S26 59% of the rms force isn't harmonic at 300 K, so that element's motion is rough from there.
No separate long-range electric term is added to the phonons, so the splitting of longitudinal from transverse optical modes is missing at Γ and rough near it.

Wall time and hardware
The phonons, the pair distributions and the neutron spectra together, in the learned potential, for S26 (18 atoms in the cell): 21 s on one H100 and 20 CPU cores, both shared with up to five other calculations.
